# A search under pressure: Sn4B6Pb5O18

DFT here is VASP in r²SCAN+rVV10.

S11 at 2 GPa, as DFT relaxed it:
P-1; a 5.033, b 7.854, c 13.286, α 76.3, β 79.5, γ 72.4
Sn 2i 0.034 0.114 0.756
Sn 2i 0.293 0.872 0.566
B 2i 0.093 0.726 0.037
B 2i 0.476 0.715 0.362
B 2i 0.162 0.308 0.298
Pb 1g 0.000 0.500 0.500
Pb 2i 0.402 0.144 0.100
Pb 2i 0.362 0.493 0.826
O 2i 0.285 0.693 0.951
O 2i 0.822 0.229 0.883
O 2i 0.671 0.741 0.278
O 2i 0.228 0.690 0.345
O 2i 0.526 0.706 0.461
O 2i 0.135 0.357 0.193
O 2i 0.076 0.674 0.630
O 2i 0.574 0.749 0.673
O 2i 0.177 0.282 0.960
Sn has 3 O at 2.05–2.10 Å; B has 3 O at 1.36–1.39 Å; Pb has 3 or 6 O at 2.23–2.81 Å.

VASP's OSZICAR for S11 at 2 GPa, and the stress from its OUTCAR, to which the script adds a correction for the finite basis (the Pulay stress):
       N       E                     dE             d eps       ncg     rms          rms(c)
DAV:   1    -0.586267300246E+03   -0.58627E+03   -0.61852E+00  9920   0.309E+01    0.274E+00
DAV:   2    -0.586283981136E+03   -0.16681E-01   -0.78768E-01 10880   0.103E+01    0.140E+00
DAV:   3    -0.586302447059E+03   -0.18466E-01   -0.19484E-01 10880   0.525E+00    0.640E-01
DAV:   4    -0.586306614239E+03   -0.41672E-02   -0.37910E-02 10880   0.205E+00    0.596E-01
DAV:   5    -0.586308520201E+03   -0.19060E-02   -0.87934E-03 10880   0.817E-01    0.255E-01
DAV:   6    -0.586307661207E+03    0.85899E-03   -0.47295E-03 10752   0.113E+00    0.375E-02
DAV:   7    -0.586307690651E+03   -0.29443E-04   -0.10264E-03 10600   0.304E-01    0.302E-02
DAV:   8    -0.586307612255E+03    0.78396E-04   -0.16415E-04  7688   0.123E-01    0.172E-02
DAV:   9    -0.586307531731E+03    0.80524E-04   -0.57935E-05  6176   0.112E-01    0.131E-02
DAV:  10    -0.586307523120E+03    0.86107E-05   -0.17396E-05  4784   0.841E-02
   1 F= -.58630752E+03 E0= -.58630752E+03  d E =-.752077E-29
  in kB      18.04140    17.61899    18.00298     0.07047    -0.09933    -0.05380
  external pressure =       17.89 kB  Pullay stress =        0.00 kB

S7 at 2 GPa, as DFT relaxed it:
P1; a 5.000, b 8.093, c 13.092, α 76.8, β 79.7, γ 73.3
Sn 0.632 0.631 0.288
Sn 0.896 0.663 0.613
Sn 0.821 0.381 0.085
Sn 0.262 0.644 0.955
B 0.702 0.195 0.543
B 0.380 0.800 0.479
B 0.006 0.221 0.874
B 0.778 0.804 0.812
B 0.322 0.220 0.208
B 0.096 0.776 0.154
Pb 0.477 0.394 0.751
Pb 0.557 0.017 0.014
Pb 0.895 0.007 0.333
Pb 0.202 0.363 0.433
Pb 0.227 0.013 0.691
O 0.493 0.262 0.617
O 0.529 0.826 0.381
O 0.890 0.219 0.787
O 0.293 0.184 0.867
O 0.809 0.795 0.167
O 0.237 0.716 0.240
O 0.828 0.256 0.964
O 0.862 0.849 0.704
O 0.602 0.216 0.189
O 0.194 0.199 0.127
O 0.102 0.798 0.486
O 0.496 0.775 0.570
O 0.170 0.232 0.304
O 0.226 0.821 0.052
O 0.983 0.174 0.545
O 0.609 0.157 0.460
O 0.542 0.745 0.840
O 0.931 0.826 0.882
Sn has 3 O at 2.05–2.10 Å; B has 3 O at 1.36–1.39 Å; Pb has 3 to 6 O at 2.21–2.69 Å.

VASP's OSZICAR for S7 at 2 GPa, and the stress from its OUTCAR, to which the script adds a correction for the finite basis (the Pulay stress):
       N       E                     dE             d eps       ncg     rms          rms(c)
DAV:   1    -0.586289897732E+03   -0.58629E+03   -0.61819E+00  9960   0.309E+01    0.273E+00
DAV:   2    -0.586306688658E+03   -0.16791E-01   -0.78629E-01 10880   0.103E+01    0.139E+00
DAV:   3    -0.586325231586E+03   -0.18543E-01   -0.19179E-01 10878   0.553E+00    0.622E-01
DAV:   4    -0.586329600570E+03   -0.43690E-02   -0.39952E-02 10872   0.205E+00    0.592E-01
DAV:   5    -0.586331442240E+03   -0.18417E-02   -0.84086E-03 10880   0.791E-01    0.267E-01
DAV:   6    -0.586330680381E+03    0.76186E-03   -0.44919E-03 10752   0.114E+00    0.357E-02
DAV:   7    -0.586330711405E+03   -0.31024E-04   -0.97493E-04 10272   0.309E-01    0.284E-02
DAV:   8    -0.586330636774E+03    0.74631E-04   -0.16120E-04  7672   0.136E-01    0.171E-02
DAV:   9    -0.586330552753E+03    0.84022E-04   -0.58596E-05  5984   0.121E-01    0.138E-02
DAV:  10    -0.586330544737E+03    0.80154E-05   -0.16844E-05  4664   0.958E-02
   1 F= -.58633054E+03 E0= -.58633054E+03  d E =-.207272E-72
  in kB      18.97624    17.55601    18.90470     0.23109     0.26028    -0.08575
  external pressure =       18.48 kB  Pullay stress =        0.00 kB

S8 at 2 GPa, as DFT relaxed it:
P1; a 4.967, b 8.156, c 12.797, α 105.8, β 99.5, γ 91.2
Sn 0.637 0.404 0.065
Sn 0.811 0.071 0.448
Sn 0.312 0.782 0.402
Sn 0.000 0.082 0.721
B 0.736 0.995 0.196
B 0.792 0.536 0.313
B 0.343 0.315 0.532
B 0.441 0.860 0.654
B 0.034 0.662 0.865
B 0.089 0.194 0.984
Pb 0.257 0.276 0.273
Pb 0.520 0.396 0.785
Pb 0.896 0.574 0.587
Pb 0.178 0.762 0.115
Pb 0.559 0.904 0.915
O 0.564 0.896 0.105
O 0.813 0.399 0.223
O 0.125 0.242 0.449
O 0.606 0.282 0.517
O 0.283 0.275 0.075
O 0.818 0.182 0.996
O 0.303 0.431 0.627
O 0.492 0.764 0.555
O 0.821 0.605 0.777
O 0.280 0.592 0.875
O 0.019 0.590 0.394
O 0.544 0.603 0.317
O 0.000 0.801 0.951
O 0.171 0.130 0.886
O 0.636 0.072 0.290
O 0.011 0.011 0.194
O 0.639 0.966 0.732
O 0.182 0.851 0.681
Sn has 3 O at 2.05–2.09 Å; B has 3 O at 1.36–1.39 Å; Pb has 3 to 6 O at 2.20–2.75 Å.

VASP's OSZICAR for S8 at 2 GPa, and the stress from its OUTCAR, to which the script adds a correction for the finite basis (the Pulay stress):
       N       E                     dE             d eps       ncg     rms          rms(c)
DAV:   1    -0.586271769839E+03   -0.58627E+03   -0.63150E+00  9952   0.309E+01    0.271E+00
DAV:   2    -0.586294075069E+03   -0.22305E-01   -0.79319E-01 10880   0.101E+01    0.141E+00
DAV:   3    -0.586312460360E+03   -0.18385E-01   -0.19106E-01 10880   0.532E+00    0.609E-01
DAV:   4    -0.586316550306E+03   -0.40899E-02   -0.38239E-02 10880   0.202E+00    0.580E-01
DAV:   5    -0.586318193589E+03   -0.16433E-02   -0.80098E-03 10880   0.749E-01    0.270E-01
DAV:   6    -0.586317467299E+03    0.72629E-03   -0.44142E-03 10720   0.107E+00    0.374E-02
DAV:   7    -0.586317482310E+03   -0.15011E-04   -0.91094E-04 10328   0.308E-01    0.263E-02
DAV:   8    -0.586317407244E+03    0.75067E-04   -0.15757E-04  7800   0.127E-01    0.165E-02
DAV:   9    -0.586317331676E+03    0.75568E-04   -0.51688E-05  5872   0.112E-01    0.120E-02
DAV:  10    -0.586317322075E+03    0.96011E-05   -0.16221E-05  4800   0.823E-02
   1 F= -.58631732E+03 E0= -.58631732E+03  d E =-.249982E-17
  in kB      18.30481    17.96957    18.01925    -0.01076     0.14966     0.16029
  external pressure =       18.10 kB  Pullay stress =        0.00 kB

Sn at 2 GPa, as DFT relaxed it:
I41/amd (origin choice 1); a 5.747, b 5.747, c 3.201, α 90.0, β 90.0, γ 90.0
Sn 4a 0.000 0.000 0.000
Sn has 6 neighbours at 2.98–3.20 Å.

VASP's OSZICAR for Sn at 2 GPa, and the stress from its OUTCAR, to which the script adds a correction for the finite basis (the Pulay stress):
       N       E                     dE             d eps       ncg     rms          rms(c)
DAV:   1    -0.484515781246E+02   -0.48452E+02   -0.87150E-01 19472   0.178E+01    0.938E-01
DAV:   2    -0.484576945949E+02   -0.61165E-02   -0.27387E-02 19808   0.459E+00    0.730E-01
DAV:   3    -0.484627805562E+02   -0.50860E-02   -0.13666E-02 17304   0.311E+00    0.122E-01
DAV:   4    -0.484627650581E+02    0.15498E-04   -0.90751E-04 17024   0.146E+00    0.547E-02
DAV:   5    -0.484626714443E+02    0.93614E-04   -0.34231E-04 17536   0.181E-01    0.255E-02
DAV:   6    -0.484626714245E+02    0.19847E-07   -0.37756E-05 13296   0.638E-02    0.603E-03
DAV:   7    -0.484626467529E+02    0.24672E-04   -0.42050E-06 13292   0.582E-02    0.157E-03
DAV:   8    -0.484626575220E+02   -0.10769E-04   -0.46762E-07  8040   0.271E-02    0.173E-03
DAV:   9    -0.484626559591E+02    0.15629E-05   -0.21870E-07  7600   0.165E-02    0.257E-04
DAV:  10    -0.484626561849E+02   -0.22574E-06   -0.17836E-07  7408   0.167E-02
   1 F= -.48462656E+02 E0= -.48460269E+02  d E =-.477388E-02
  in kB      22.38954    22.38954     6.39025     0.00000    -0.00000    -0.00000
  external pressure =       17.06 kB  Pullay stress =        0.00 kB

Pb at 2 GPa, as DFT relaxed it:
Fm-3m; a 4.906, b 4.906, c 4.906, α 90.0, β 90.0, γ 90.0
Pb 4b 0.500 0.000 0.000
Pb has 12 neighbours at 3.47 Å.

VASP's OSZICAR for Pb at 2 GPa, and the stress from its OUTCAR, to which the script adds a correction for the finite basis (the Pulay stress):
       N       E                     dE             d eps       ncg     rms          rms(c)
DAV:   1    -0.555584971863E+02   -0.55558E+02   -0.18812E-01  5312   0.628E+00    0.322E-01
DAV:   2    -0.555541857688E+02    0.43114E-02   -0.92139E-03  5488   0.138E+00    0.115E-01
DAV:   3    -0.555539813059E+02    0.20446E-03   -0.18258E-03  5664   0.591E-01    0.375E-02
DAV:   4    -0.555540618922E+02   -0.80586E-04   -0.15919E-04  5600   0.704E-02    0.475E-03
DAV:   5    -0.555540640719E+02   -0.21797E-05   -0.21865E-06  5504   0.121E-02    0.311E-03
DAV:   6    -0.555540676666E+02   -0.35947E-05   -0.86009E-07  5696   0.384E-03    0.828E-04
DAV:   7    -0.555540682681E+02   -0.60147E-06   -0.35792E-08  4304   0.228E-03    0.155E-04
DAV:   8    -0.555540681308E+02    0.13727E-06   -0.90301E-09  2928   0.600E-04
   1 F= -.55554068E+02 E0= -.55550769E+02  d E =-.659808E-02
  in kB      18.66282    18.66282    18.66282    -0.00000    -0.00000     0.00000
  external pressure =       18.66 kB  Pullay stress =        0.00 kB

SnO2 at 2 GPa, as DFT relaxed it:
P42/mnm; a 4.729, b 4.729, c 3.195, α 90.0, β 90.0, γ 90.0
Sn 2b 0.000 0.000 0.500
O 4f 0.694 0.306 0.500
Sn has 6 O at 2.04–2.06 Å.

VASP's OSZICAR for SnO2 at 2 GPa, and the stress from its OUTCAR, to which the script adds a correction for the finite basis (the Pulay stress):
       N       E                     dE             d eps       ncg     rms          rms(c)
DAV:   1    -0.833361876225E+02   -0.83336E+02   -0.18515E+00  4048   0.264E+01    0.230E+00
DAV:   2    -0.833341231414E+02    0.20645E-02   -0.92738E-02  3696   0.927E+00    0.174E+00
DAV:   3    -0.833358083220E+02   -0.16852E-02   -0.10157E-02  3696   0.109E+00    0.611E-01
DAV:   4    -0.833360514270E+02   -0.24311E-03   -0.69068E-04  3920   0.813E-01    0.634E-02
DAV:   5    -0.833360781970E+02   -0.26770E-04   -0.12308E-04  4016   0.126E-01    0.180E-02
DAV:   6    -0.833360752271E+02    0.29699E-05   -0.37106E-06  3232   0.106E-01    0.517E-03
DAV:   7    -0.833360746564E+02    0.57071E-06   -0.60220E-07  2240   0.146E-02
   1 F= -.83336075E+02 E0= -.83336075E+02  d E =-.375452E-18
  in kB      17.98775    17.98775    17.95909    -0.00000     0.00000     0.00000
  external pressure =       17.98 kB  Pullay stress =        0.00 kB

B4PbO7 at 2 GPa, as DFT relaxed it:
Pmn21; a 10.765, b 4.430, c 4.221, α 90.0, β 90.0, γ 90.0
B 4b 0.251 0.322 0.001
B 4b 0.122 0.826 0.976
Pb 2a 0.000 0.301 0.480
O 4b 0.357 0.859 0.551
O 4b 0.136 0.774 0.641
O 4b 0.779 0.631 0.145
O 2a 0.000 0.731 0.084
B has 4 O at 1.41–1.55 Å; Pb has 9 O at 2.48–2.95 Å.

VASP's OSZICAR for B4PbO7 at 2 GPa, and the stress from its OUTCAR, to which the script adds a correction for the finite basis (the Pulay stress):
       N       E                     dE             d eps       ncg     rms          rms(c)
DAV:   1    -0.309475064756E+03   -0.30948E+03   -0.40827E+00  6304   0.187E+01    0.154E+00
DAV:   2    -0.309486787708E+03   -0.11723E-01   -0.38376E-01  8208   0.617E+00    0.895E-01
DAV:   3    -0.309490530527E+03   -0.37428E-02   -0.64261E-02  8856   0.225E+00    0.400E-01
DAV:   4    -0.309489418354E+03    0.11122E-02   -0.91365E-03  7528   0.850E-01    0.295E-01
DAV:   5    -0.309489447826E+03   -0.29473E-04   -0.12828E-02  9104   0.107E+00    0.167E-01
DAV:   6    -0.309489029668E+03    0.41816E-03   -0.19939E-03  7704   0.453E-01    0.782E-02
DAV:   7    -0.309488992151E+03    0.37517E-04   -0.91727E-04  8536   0.198E-01    0.134E-02
DAV:   8    -0.309489001741E+03   -0.95903E-05   -0.65100E-05  5744   0.510E-02    0.443E-03
DAV:   9    -0.309489002575E+03   -0.83382E-06   -0.36759E-06  3816   0.281E-02
   1 F= -.30948900E+03 E0= -.30948900E+03  d E =-.859290E-76
  in kB      17.57365    18.29671    18.96119     0.00000     0.00000     0.00000
  external pressure =       18.28 kB  Pullay stress =        0.00 kB
